# A pull to the peak of the stress for GeRh7: GeRh8Au3

Its self-consistent runs, the preliminary ones and those for corrections included. Energies and band edges depend on the program, functional, cutoff and k-points
| Program | Functional | Cutoff (eV) | Cell | Å³/atom | k-points | Energy (eV) | Pressure (GPa) | Largest force (eV/Å) |
| --- | --- | --- | --- | --- | --- | --- | --- | --- |
| Our DFT code | r2scan+rvv10 | 500 | Rh7Ge1 | 13.628 | 20 | −49198.68050 | −0.004 | 0.0000 |
| Our DFT code | r2scan+rvv10 | 500 | Rh7Ge1 | 13.628 | 35 | −49198.76856 | −0.354 | 0.0000 |
| Our DFT code | r2scan+rvv10 | 500 | Rh7Ge1 | 13.687 | 66 | −49198.74120 | −1.436 | 0.0000 |
| Our DFT code | r2scan+rvv10 | 500 | Rh7Ge1 | 13.882 | 66 | −49198.71432 | −5.082 | 0.0000 |
| Our DFT code | r2scan+rvv10 | 500 | Rh7Ge1 | 13.658 | 66 | −49198.74169 | −0.863 | 0.0000 |
| Our DFT code | r2scan+rvv10 | 500 | Rh7Ge1 | 13.659 | 66 | −49198.74169 | −0.886 | 0.0000 |
| Our DFT code | r2scan+rvv10 | 500 | Rh7Ge1 | 13.743 | 66 | −49198.60843 | −2.117 | 0.0000 |
| Our DFT code | r2scan+rvv10 | 500 | Rh7Ge1 | 13.822 | 66 | −49198.61078 | −3.627 | 0.0000 |
| Our DFT code | r2scan+rvv10 | 500 | Rh7Ge1 | 13.810 | 66 | −49198.61087 | −3.410 | 0.0000 |
| Our DFT code | r2scan+rvv10 | 500 | Rh7Ge1 | 13.993 | 66 | −49198.21742 | −5.515 | 0.0000 |
| Our DFT code | r2scan+rvv10 | 500 | Rh7Ge1 | 14.039 | 66 | −49198.21859 | −6.344 | 0.0000 |
| Our DFT code | r2scan+rvv10 | 500 | Rh7Ge1 | 14.249 | 66 | −49197.63266 | −7.979 | 0.0000 |
| Our DFT code | r2scan+rvv10 | 500 | Rh7Ge1 | 14.285 | 66 | −49197.63342 | −8.597 | 0.0000 |
| Our DFT code | r2scan+rvv10 | 500 | Rh7Ge1 | 14.514 | 66 | −49196.91217 | −9.689 | 0.0000 |
| Our DFT code | r2scan+rvv10 | 500 | Rh7Ge1 | 14.546 | 66 | −49196.91266 | −10.197 | 0.0000 |
| Our DFT code | r2scan+rvv10 | 500 | Rh7Ge1 | 14.791 | 66 | −49196.11125 | −10.801 | 0.0000 |
| Our DFT code | r2scan+rvv10 | 500 | Rh7Ge1 | 14.813 | 66 | −49196.11142 | −11.138 | 0.0000 |
| Our DFT code | r2scan+rvv10 | 500 | Rh7Ge1 | 15.067 | 66 | −49195.27282 | −11.263 | 0.0000 |
| Our DFT code | r2scan+rvv10 | 500 | Rh7Ge1 | 15.090 | 66 | −49195.27299 | −11.600 | 0.0000 |
| Our DFT code | r2scan+rvv10 | 500 | Rh7Ge1 | 15.354 | 66 | −49194.42886 | −11.397 | 0.0000 |
| Our DFT code | r2scan+rvv10 | 500 | Rh7Ge1 | 15.375 | 66 | −49194.42893 | −11.692 | 0.0000 |
| Our DFT code | r2scan+rvv10 | 500 | Rh7Ge1 | 15.650 | 66 | −49193.59355 | −11.226 | 0.0000 |
| Our DFT code | r2scan+rvv10 | 500 | Rh7Ge1 | 15.683 | 66 | −49193.59387 | −11.670 | 0.0000 |
| Our DFT code | r2scan+rvv10 | 500 | Rh7Ge1 | 15.980 | 66 | −49192.77202 | −11.159 | 0.0000 |
| Our DFT code | r2scan+rvv10 | 500 | Rh7Ge1 | 16.005 | 66 | −49192.77220 | −11.473 | 0.0000 |
| Our DFT code | r2scan+rvv10 | 500 | Rh7Ge1 | 16.318 | 66 | −49191.97624 | −10.882 | 0.0000 |
| Our DFT code | r2scan+rvv10 | 500 | Rh7Ge1 | 16.337 | 66 | −49191.97633 | −11.120 | 0.0000 |
